# A search for the first reaction for S4: NaZn2AsSe

Its self-consistent runs, the preliminary ones and those for corrections included. Energies and band edges depend on the cutoff and k-points, and different programs and functionals share no zero
| Program | Functional | Cutoff (eV) | Cell | Å³/atom | k-points | Energy (eV) | Pressure (GPa) | Largest force (eV/Å) |
| --- | --- | --- | --- | --- | --- | --- | --- | --- |
| VASP | r2scan+rvv10 (spin) | 500 | Zn1Se1 | 22.706 | 10 | −24.29481 |  | 0.0000 |
| VASP | r2scan+rvv10 | 600 | Zn1Se1 | 22.578 | 8 | −24.25036 | −0.082 | 0.0000 |
| VASP | r2scan+rvv10 | 600 | Zn1Se1 | 22.578 | 22 | −24.31067 | −0.238 | 0.0000 |
| VASP | r2scan+rvv10 (spin) | 500 | Na1Zn4As3 | 20.138 | 8 | −82.87918 |  | 0.1305 |
| VASP | r2scan+rvv10 | 600 | Na1Zn4As3 | 19.825 | 8 | −82.88875 | −0.038 | 0.0118 |
| VASP | r2scan+rvv10 | 600 | Na1Zn4As3 | 19.825 | 28 | −82.90864 | 0.006 | 0.0146 |
| VASP | r2scan+rvv10 | 600 | Na1Zn4As3 | 19.825 | 20 | −82.89193 | 0.011 | 0.0151 |
| VASP | r2scan+rvv10 (spin) | 500 | Na16Zn12Se20 | 22.815 | 4 | −488.94124 |  | 0.1172 |
| VASP | r2scan+rvv10 | 600 | Na16Zn12Se20 | 22.121 | 3 | −488.89420 | 0.017 | 0.0165 |
| VASP | r2scan+rvv10 | 600 | Na16Zn12Se20 | 22.121 | 11 | −489.11726 | 0.032 | 0.0215 |
| VASP | r2scan+rvv10 (spin) | 500 | Zn8As16 | 23.190 | 6 | −301.55216 |  | 0.1825 |
| VASP | r2scan+rvv10 | 600 | Zn8As16 | 22.945 | 6 | −301.59423 | −0.024 | 0.0111 |
| VASP | r2scan+rvv10 | 600 | Zn8As16 | 22.945 | 22 | −301.66645 | 0.032 | 0.0265 |
| VASP | r2scan+rvv10 | 600 | Zn8As16 | 22.945 | 17 | −301.66320 | 0.004 | 0.0263 |
| VASP | r2scan+rvv10 (spin) | 500 | Zn3Cu8 | 11.997 | 14 | −110.62853 |  | 0.0343 |
| VASP | r2scan+rvv10 | 600 | Zn3Cu8 | 11.809 | 20 | −110.83051 | 0.163 | 0.0011 |
| VASP | r2scan+rvv10 (spin) | 500 | Zn3Cu8 | 11.809 | 58 | −110.76853 |  | 0.0160 |
| VASP | r2scan+rvv10 | 500 | Zn3Cu8 | 11.809 | 58 | −110.76853 |  | 0.0167 |
| VASP | r2scan+rvv10 | 600 | Zn3Cu8 | 11.809 | 112 | −110.71358 | −0.083 | 0.0168 |
| VASP | r2scan+rvv10 | 600 | Zn3Cu8 | 11.804 | 112 | −110.72835 | 0.224 | 0.0011 |
| VASP | r2scan+rvv10 (spin) | 500 | Zn2Cu9 | 11.816 | 18 | −112.47261 |  | 0.0408 |
| VASP | r2scan+rvv10 | 600 | Zn2Cu9 | 11.622 | 23 | −112.47881 | 0.041 | 0.0030 |
| VASP | r2scan+rvv10 (spin) | 500 | Zn2Cu9 | 11.622 | 58 | −112.60069 |  | 0.0289 |
| VASP | r2scan+rvv10 | 500 | Zn2Cu9 | 11.622 | 58 | −112.60071 |  | 0.0283 |
| VASP | r2scan+rvv10 | 600 | Zn2Cu9 | 11.622 | 109 | −112.50033 | 0.161 | 0.0240 |
| VASP | r2scan+rvv10 (spin) | 500 | Na2Zn2As2 | 20.023 | 12 | −55.33069 |  | 0.0249 |
| VASP | r2scan+rvv10 | 600 | Na2Zn2As2 | 19.779 | 12 | −55.33343 | −0.006 | 0.0091 |
| VASP | r2scan+rvv10 | 600 | Na2Zn2As2 | 19.779 | 39 | −55.38113 | 0.061 | 0.0137 |
| VASP | r2scan+rvv10 | 600 | Na2Zn2As2 | 19.779 | 24 | −55.38349 | 0.058 | 0.0148 |
| VASP | r2scan+rvv10 (spin) | 500 | Na8Zn8Se12 | 23.282 | 6 | −292.89008 |  | 0.0422 |
| VASP | r2scan+rvv10 | 600 | Na8Zn8Se12 | 22.770 | 4 | −292.90441 | 0.014 | 0.0122 |
| VASP | r2scan+rvv10 | 600 | Na8Zn8Se12 | 22.770 | 14 | −292.93513 | 0.047 | 0.0120 |
| VASP | r2scan+rvv10 (spin) | 500 | As8Pt4 | 18.189 | 4 | −325.84425 |  | 0.0699 |
| VASP | r2scan+rvv10 | 600 | As8Pt4 | 17.919 | 4 | −325.89857 | 0.001 | 0.0031 |
| VASP | r2scan+rvv10 | 600 | As8Pt4 | 17.919 | 15 | −325.99090 | −0.013 | 0.0764 |
| VASP | r2scan+rvv10 | 600 | As8Pt4 | 17.919 | 11 | −325.98759 | 0.009 | 0.0871 |
| VASP | r2scan+rvv10 (spin) | 500 | Zn3Pt1 | 13.999 | 12 | −78.24471 |  | 0.0000 |
| VASP | r2scan+rvv10 | 600 | Zn3Pt1 | 13.778 | 21 | −78.26945 | 0.041 | 0.0000 |
| VASP | r2scan+rvv10 (spin) | 500 | Zn3Pt1 | 13.778 | 48 | −78.31364 |  | 0.0000 |
| VASP | r2scan+rvv10 | 500 | Zn3Pt1 | 13.778 | 48 | −78.31364 |  | 0.0000 |
| VASP | r2scan+rvv10 | 600 | Zn3Pt1 | 13.778 | 180 | −78.30774 | 0.091 | 0.0000 |
| VASP | r2scan+rvv10 (spin) | 500 | Cu14Zn1 | 11.590 | 13 | −156.57644 |  | 0.0493 |
| VASP | r2scan+rvv10 | 600 | Cu14Zn1 | 11.390 | 17 | −156.46643 | 0.066 | 0.0010 |
| VASP | r2scan+rvv10 (spin) | 500 | Cu14Zn1 | 11.390 | 44 | −156.54959 |  | 0.0085 |
| VASP | r2scan+rvv10 | 500 | Cu14Zn1 | 11.390 | 44 | −156.54958 |  | 0.0088 |
| VASP | r2scan+rvv10 | 600 | Cu14Zn1 | 11.390 | 88 | −156.41290 | 0.194 | 0.0086 |
| VASP | r2scan+rvv10 (spin) | 500 | Na4Zn2Se4 | 23.553 | 8 | −97.80187 |  | 0.0135 |
| VASP | r2scan+rvv10 | 600 | Na4Zn2Se4 | 23.120 | 6 | −97.75613 | −0.013 | 0.0056 |
| VASP | r2scan+rvv10 | 600 | Na4Zn2Se4 | 23.120 | 22 | −97.81576 | −0.008 | 0.0284 |
| VASP | r2scan+rvv10 (spin) | 500 | Na12Zn2Se8 | 24.372 | 4 | −196.17666 |  | 0.0349 |
| VASP | r2scan+rvv10 | 600 | Na12Zn2Se8 | 23.707 | 4 | −196.21555 | 0.022 | 0.0050 |
| VASP | r2scan+rvv10 | 600 | Na12Zn2Se8 | 23.707 | 12 | −196.24381 | 0.072 | 0.0061 |
